# A search under pressure: BaTi12Zn4

DFT here is VASP in r²SCAN+rVV10.

S1 at 5 GPa, as DFT relaxed it:
I4mm; a 4.200, b 4.200, c 65.745, α 90.0, β 90.0, γ 90.0
Ba 2a 0.000 0.000 0.230
Ba 2a 0.500 0.500 0.259
Ti 2a 0.500 0.500 0.383
Ti 4b 0.500 0.000 0.469
Ti 2a 0.500 0.500 0.498
Ti 4b 0.000 0.500 0.078
Ti 2a 0.000 0.000 0.106
Ti 4b 0.000 0.500 0.185
Ti 2a 0.500 0.500 0.331
Ti 4b 0.500 0.000 0.411
Ti 2a 0.500 0.500 0.440
Ti 4b 0.000 0.500 0.026
Ti 2a 0.000 0.000 0.158
Ti 4b 0.500 0.000 0.304
Ti 2a 0.000 0.000 0.383
Ti 2a 0.000 0.000 0.498
Ti 2a 0.500 0.500 0.106
Ti 2a 0.000 0.000 0.331
Ti 2a 0.000 0.000 0.440
Ti 2a 0.500 0.500 0.158
Zn 4b 0.500 0.000 0.357
Zn 4b 0.000 0.500 0.132
Zn 2a 0.000 0.000 0.052
Zn 2a 0.500 0.500 0.209
Zn 2a 0.500 0.500 0.052
Zn 2a 0.000 0.000 0.280
Ba has 17 neighbours at 3.27–4.20 Å; Ti has 12 neighbours at 2.61–3.63 Å; Zn has 8 or 9 neighbours at 2.61–3.28 Å.

VASP's OSZICAR for S1 at 5 GPa, and the stress from its OUTCAR, to which the script adds a correction for the finite basis (the Pulay stress):
       N       E                     dE             d eps       ncg     rms          rms(c)
DAV:   1    -0.497027131084E+03   -0.49703E+03   -0.29978E+01 16528   0.339E+01    0.207E+01
DAV:   2    -0.676656342413E+03   -0.17963E+03   -0.19907E+02 18328   0.927E+01    0.672E+01
DAV:   3    -0.482140884444E+03    0.19452E+03   -0.17686E+02 18400   0.705E+01    0.174E+01
DAV:   4    -0.481623356493E+03    0.51753E+00   -0.21832E+01 18824   0.295E+01    0.728E+00
DAV:   5    -0.481912770756E+03   -0.28941E+00   -0.54950E+00 19104   0.142E+01    0.565E+00
DAV:   6    -0.481697325830E+03    0.21544E+00   -0.18659E+00 18464   0.715E+00    0.406E+00
DAV:   7    -0.481485437225E+03    0.21189E+00   -0.17281E+00 18152   0.644E+00    0.239E+00
DAV:   8    -0.481428307266E+03    0.57130E-01   -0.95991E-01 18104   0.557E+00    0.119E+00
DAV:   9    -0.481452757362E+03   -0.24450E-01   -0.43589E-01 18712   0.366E+00    0.882E-01
DAV:  10    -0.481458123747E+03   -0.53664E-02   -0.14480E-01 17672   0.251E+00    0.621E-01
DAV:  11    -0.481463399039E+03   -0.52753E-02   -0.67420E-02 17720   0.147E+00    0.520E-01
DAV:  12    -0.481465932627E+03   -0.25336E-02   -0.40674E-02 17904   0.119E+00    0.452E-01
DAV:  13    -0.481464352194E+03    0.15804E-02   -0.19482E-02 18040   0.736E-01    0.259E-01
DAV:  14    -0.481464505443E+03   -0.15325E-03   -0.12838E-02 17368   0.520E-01    0.118E-01
DAV:  15    -0.481464911656E+03   -0.40621E-03   -0.64946E-03 17992   0.349E-01    0.633E-02
DAV:  16    -0.481465250560E+03   -0.33890E-03   -0.36944E-03 17152   0.260E-01    0.477E-02
DAV:  17    -0.481465398493E+03   -0.14793E-03   -0.18777E-03 16216   0.160E-01    0.326E-02
DAV:  18    -0.481465470420E+03   -0.71926E-04   -0.10491E-03 11336   0.101E-01    0.188E-02
DAV:  19    -0.481465521418E+03   -0.50999E-04   -0.63161E-04 10544   0.729E-02    0.113E-02
DAV:  20    -0.481465553261E+03   -0.31842E-04   -0.38928E-04  9712   0.547E-02    0.650E-03
DAV:  21    -0.481465577750E+03   -0.24490E-04   -0.24954E-04  9184   0.408E-02    0.324E-03
DAV:  22    -0.481465593457E+03   -0.15707E-04   -0.16129E-04  8904   0.344E-02    0.226E-03
DAV:  23    -0.481465603307E+03   -0.98503E-05   -0.10561E-04  8704   0.273E-02    0.165E-03
DAV:  24    -0.481465610238E+03   -0.69314E-05   -0.70225E-05  8632   0.246E-02
   1 F= -.48146561E+03 E0= -.48137199E+03  d E =-.187250E+00
  in kB      36.92518    36.92518    37.14787     0.00000     0.00000     0.00000
  external pressure =       37.00 kB  Pullay stress =        0.00 kB

S2 at 5 GPa, as DFT relaxed it:
I4mm; a 4.217, b 4.217, c 65.294, α 90.0, β 90.0, γ 90.0
Ba 2a 0.500 0.500 0.268
Ba 2a 0.000 0.000 0.239
Ti 2a 0.000 0.000 0.115
Ti 2a 0.000 0.000 0.007
Ti 4b 0.000 0.500 0.421
Ti 2a 0.500 0.500 0.393
Ti 4b 0.000 0.500 0.313
Ti 2a 0.000 0.000 0.166
Ti 4b 0.500 0.000 0.087
Ti 2a 0.000 0.000 0.059
Ti 4b 0.000 0.500 0.479
Ti 2a 0.500 0.500 0.450
Ti 2a 0.500 0.500 0.341
Ti 4b 0.500 0.000 0.194
Ti 2a 0.500 0.500 0.115
Ti 2a 0.500 0.500 0.007
Ti 2a 0.000 0.000 0.392
Ti 2a 0.500 0.500 0.167
Ti 2a 0.500 0.500 0.059
Ti 2a 0.000 0.000 0.450
Ti 2a 0.000 0.000 0.341
Zn 4b 0.500 0.000 0.033
Zn 4b 0.500 0.000 0.141
Zn 4b 0.000 0.500 0.367
Zn 2a 0.000 0.000 0.290
Zn 2a 0.500 0.500 0.218
Ba has 17 neighbours at 3.28–4.22 Å; Ti has 12 neighbours at 2.61–3.62 Å; Zn has 8 or 9 neighbours at 2.61–3.29 Å.

VASP's OSZICAR for S2 at 5 GPa, and the stress from its OUTCAR, to which the script adds a correction for the finite basis (the Pulay stress):
       N       E                     dE             d eps       ncg     rms          rms(c)
DAV:   1    -0.505614612192E+03   -0.50561E+03   -0.31208E+01 17080   0.429E+01    0.270E+01
DAV:   2    -0.735226198331E+03   -0.22961E+03   -0.28901E+02 18936   0.102E+02    0.698E+01
DAV:   3    -0.503735140483E+03    0.23149E+03   -0.26259E+02 18840   0.978E+01    0.403E+01
DAV:   4    -0.481292311036E+03    0.22443E+02   -0.48706E+01 19176   0.326E+01    0.123E+01
DAV:   5    -0.482478739640E+03   -0.11864E+01   -0.13636E+01 18904   0.189E+01    0.708E+00
DAV:   6    -0.482495480715E+03   -0.16741E-01   -0.53963E+00 19472   0.995E+00    0.699E+00
DAV:   7    -0.481857716993E+03    0.63776E+00   -0.28203E+00 18328   0.639E+00    0.490E+00
DAV:   8    -0.481554218636E+03    0.30350E+00   -0.14520E+00 17728   0.725E+00    0.335E+00
DAV:   9    -0.481424628276E+03    0.12959E+00   -0.10110E+00 18592   0.511E+00    0.212E+00
DAV:  10    -0.481389747120E+03    0.34881E-01   -0.53405E-01 18520   0.377E+00    0.108E+00
DAV:  11    -0.481397764677E+03   -0.80176E-02   -0.21063E-01 18272   0.222E+00    0.624E-01
DAV:  12    -0.481407309303E+03   -0.95446E-02   -0.13053E-01 17768   0.192E+00    0.438E-01
DAV:  13    -0.481411682935E+03   -0.43736E-02   -0.53284E-02 17560   0.149E+00    0.454E-01
DAV:  14    -0.481410170223E+03    0.15127E-02   -0.22438E-02 18232   0.780E-01    0.344E-01
DAV:  15    -0.481409672557E+03    0.49767E-03   -0.22708E-02 18168   0.628E-01    0.191E-01
DAV:  16    -0.481409922703E+03   -0.25015E-03   -0.92800E-03 18472   0.480E-01    0.105E-01
DAV:  17    -0.481410154602E+03   -0.23190E-03   -0.51837E-03 17552   0.305E-01    0.682E-02
DAV:  18    -0.481410382505E+03   -0.22790E-03   -0.27434E-03 16408   0.173E-01    0.553E-02
DAV:  19    -0.481410490672E+03   -0.10817E-03   -0.15198E-03 13872   0.130E-01    0.268E-02
DAV:  20    -0.481410571239E+03   -0.80567E-04   -0.10355E-03 13432   0.100E-01    0.200E-02
DAV:  21    -0.481410619257E+03   -0.48018E-04   -0.58675E-04 10568   0.708E-02    0.106E-02
DAV:  22    -0.481410654919E+03   -0.35662E-04   -0.38644E-04  9168   0.460E-02    0.527E-03
DAV:  23    -0.481410679602E+03   -0.24683E-04   -0.25474E-04  9024   0.375E-02    0.390E-03
DAV:  24    -0.481410695990E+03   -0.16388E-04   -0.17145E-04  8832   0.302E-02    0.388E-03
DAV:  25    -0.481410707415E+03   -0.11425E-04   -0.11657E-04  8688   0.248E-02    0.202E-03
DAV:  26    -0.481410715691E+03   -0.82761E-05   -0.80153E-05  8616   0.210E-02
   1 F= -.48141072E+03 E0= -.48130674E+03  d E =-.207957E+00
  in kB      34.76069    34.76069    37.69411     0.00000     0.00000     0.00000
  external pressure =       35.74 kB  Pullay stress =        0.00 kB

S7 at 5 GPa, as DFT relaxed it:
I4/mmm; a 3.991, b 3.991, c 72.624, α 90.0, β 90.0, γ 90.0
Ba 4e 0.000 0.000 0.765
Ti 4e 0.500 0.500 0.610
Ti 8g 0.500 0.000 0.528
Ti 2a 0.000 0.000 0.000
Ti 8g 0.000 0.500 0.918
Ti 8g 0.000 0.500 0.812
Ti 4e 0.500 0.500 0.662
Ti 4e 0.000 0.000 0.610
Ti 2b 0.500 0.500 0.000
Ti 4e 0.000 0.000 0.661
Ti 4e 0.000 0.000 0.555
Zn 8g 0.500 0.000 0.636
Zn 4e 0.500 0.500 0.555
Zn 4e 0.500 0.500 0.786
Ba has 12 neighbours at 3.19–3.99 Å; Ti has 10 or 12 neighbours at 2.73–2.85 Å; Zn has 9 or 12 neighbours at 2.73–3.74 Å.

VASP's OSZICAR for S7 at 5 GPa, and the stress from its OUTCAR, to which the script adds a correction for the finite basis (the Pulay stress):
       N       E                     dE             d eps       ncg     rms          rms(c)
DAV:   1    -0.489762284730E+03   -0.48976E+03   -0.25847E+01 15424   0.285E+01    0.157E+01
DAV:   2    -0.595015319136E+03   -0.10525E+03   -0.13906E+02 17656   0.795E+01    0.540E+01
DAV:   3    -0.481438565777E+03    0.11358E+03   -0.11548E+02 18608   0.478E+01    0.140E+01
DAV:   4    -0.481956202854E+03   -0.51764E+00   -0.13285E+01 18112   0.218E+01    0.586E+00
DAV:   5    -0.481967571958E+03   -0.11369E-01   -0.34576E+00 18568   0.997E+00    0.504E+00
DAV:   6    -0.481822975743E+03    0.14460E+00   -0.82140E-01 18112   0.584E+00    0.388E+00
DAV:   7    -0.481541355009E+03    0.28162E+00   -0.12560E+00 16672   0.716E+00    0.189E+00
DAV:   8    -0.481530388821E+03    0.10966E-01   -0.55956E-01 18656   0.477E+00    0.930E-01
DAV:   9    -0.481536628061E+03   -0.62392E-02   -0.17303E-01 18696   0.252E+00    0.492E-01
DAV:  10    -0.481544011881E+03   -0.73838E-02   -0.79082E-02 18272   0.163E+00    0.452E-01
DAV:  11    -0.481545682537E+03   -0.16707E-02   -0.35271E-02 18152   0.116E+00    0.331E-01
DAV:  12    -0.481545969163E+03   -0.28663E-03   -0.15813E-02 18816   0.582E-01    0.238E-01
DAV:  13    -0.481545962674E+03    0.64886E-05   -0.11220E-02 16928   0.494E-01    0.121E-01
DAV:  14    -0.481546395131E+03   -0.43246E-03   -0.63468E-03 17776   0.324E-01    0.334E-02
DAV:  15    -0.481546691558E+03   -0.29643E-03   -0.30211E-03 16968   0.189E-01    0.325E-02
DAV:  16    -0.481546839257E+03   -0.14770E-03   -0.16613E-03 11344   0.107E-01    0.229E-02
DAV:  17    -0.481546934086E+03   -0.94829E-04   -0.10324E-03 10392   0.754E-02    0.760E-03
DAV:  18    -0.481546996841E+03   -0.62756E-04   -0.64499E-04  9656   0.561E-02    0.485E-03
DAV:  19    -0.481547036780E+03   -0.39939E-04   -0.41454E-04  9232   0.445E-02    0.273E-03
DAV:  20    -0.481547062363E+03   -0.25583E-04   -0.26942E-04  8840   0.356E-02    0.148E-03
DAV:  21    -0.481547080475E+03   -0.18112E-04   -0.17804E-04  8696   0.302E-02    0.135E-03
DAV:  22    -0.481547092170E+03   -0.11695E-04   -0.11747E-04  8488   0.242E-02    0.705E-04
DAV:  23    -0.481547099977E+03   -0.78065E-05   -0.78740E-05  8344   0.216E-02
   1 F= -.48154710E+03 E0= -.48147388E+03  d E =-.146433E+00
  in kB      38.39198    38.39198    36.03927     0.00000     0.00000     0.00000
  external pressure =       37.61 kB  Pullay stress =        0.00 kB

Ti2Zn at 5 GPa, as DFT relaxed it:
I4/mmm; a 2.976, b 2.976, c 10.409, α 90.0, β 90.0, γ 90.0
Ti 4e 0.000 0.000 0.663
Zn 2a 0.000 0.000 0.000
Ti has 12 neighbours at 2.70–2.98 Å; Zn has 8 neighbours at 2.70 Å.

VASP's OSZICAR for Ti2Zn at 5 GPa, and the stress from its OUTCAR, to which the script adds a correction for the finite basis (the Pulay stress):
       N       E                     dE             d eps       ncg     rms          rms(c)
DAV:   1    -0.389503831437E+02   -0.38950E+02   -0.11852E+00 29696   0.291E+01    0.191E+00
DAV:   2    -0.388419600832E+02    0.10842E+00   -0.64693E-01 28808   0.247E+01    0.618E-01
DAV:   3    -0.388286836665E+02    0.13276E-01   -0.73077E-02 28856   0.912E+00    0.184E-01
DAV:   4    -0.388299608536E+02   -0.12772E-02   -0.10682E-02 32928   0.140E+00    0.100E-01
DAV:   5    -0.388301516964E+02   -0.19084E-03   -0.35640E-04 30192   0.427E-01    0.362E-02
DAV:   6    -0.388301597192E+02   -0.80228E-05   -0.69508E-05 34736   0.200E-01    0.618E-03
DAV:   7    -0.388301662104E+02   -0.64912E-05   -0.51420E-06 24920   0.437E-02    0.230E-03
DAV:   8    -0.388301654370E+02    0.77336E-06   -0.40629E-07 15496   0.238E-02
   1 F= -.38830165E+02 E0= -.38824161E+02  d E =-.120090E-01
  in kB      36.93019    36.93019    35.55556     0.00000     0.00000     0.00000
  external pressure =       36.47 kB  Pullay stress =        0.00 kB

Ti at 5 GPa, as DFT relaxed it:
P63/mmc; a 2.894, b 2.894, c 4.550, α 90.0, β 90.0, γ 120.0
Ti 2d 0.333 0.667 0.750
Ti has 12 neighbours at 2.82–2.89 Å.

VASP's OSZICAR for Ti at 5 GPa, and the stress from its OUTCAR, to which the script adds a correction for the finite basis (the Pulay stress):
       N       E                     dE             d eps       ncg     rms          rms(c)
DAV:   1    -0.297488322234E+02   -0.29749E+02   -0.34485E-01  8024   0.526E+00    0.356E-01
DAV:   2    -0.297507868689E+02   -0.19546E-02   -0.10037E-02  9360   0.130E+00    0.189E-01
DAV:   3    -0.297514778439E+02   -0.69097E-03   -0.44017E-04  8328   0.226E-01    0.963E-02
DAV:   4    -0.297517104205E+02   -0.23258E-03   -0.18535E-04  8080   0.953E-02    0.608E-03
DAV:   5    -0.297517161872E+02   -0.57667E-05   -0.37835E-06  7496   0.221E-02    0.192E-03
DAV:   6    -0.297517180405E+02   -0.18533E-05   -0.18692E-07  4648   0.868E-03    0.485E-04
DAV:   7    -0.297517183856E+02   -0.34512E-06   -0.11474E-07  3976   0.642E-03
   1 F= -.29751718E+02 E0= -.29747368E+02  d E =-.870171E-02
  in kB      30.64999    30.64999    36.88472    -0.00000    -0.00000     0.00000
  external pressure =       32.73 kB  Pullay stress =        0.00 kB

Ba2Zn at 5 GPa, as DFT relaxed it:
I4/mmm; a 3.895, b 3.895, c 13.251, α 90.0, β 90.0, γ 90.0
Ba 4e 0.000 0.000 0.632
Zn 2a 0.000 0.000 0.000
Ba has 13 neighbours at 3.26–4.17 Å; Zn has 8 neighbours at 3.26 Å.

VASP's OSZICAR for Ba2Zn at 5 GPa, and the stress from its OUTCAR, to which the script adds a correction for the finite basis (the Pulay stress):
       N       E                     dE             d eps       ncg     rms          rms(c)
DAV:   1    -0.632909286270E+02   -0.63291E+02   -0.93286E-01 10176   0.945E+00    0.827E-01
DAV:   2    -0.632743181264E+02    0.16611E-01   -0.17901E-01 11352   0.798E+00    0.470E-01
DAV:   3    -0.632739754022E+02    0.34272E-03   -0.17668E-02 11938   0.226E+00    0.296E-01
DAV:   4    -0.632741323009E+02   -0.15690E-03   -0.16689E-03 11906   0.333E-01    0.514E-02
DAV:   5    -0.632741952394E+02   -0.62938E-04   -0.17390E-04 11692   0.114E-01    0.229E-02
DAV:   6    -0.632742128147E+02   -0.17575E-04   -0.24878E-05 11528   0.520E-02    0.959E-03
DAV:   7    -0.632742167369E+02   -0.39222E-05   -0.74407E-06 10828   0.333E-02    0.360E-03
DAV:   8    -0.632742167141E+02    0.22816E-07   -0.73538E-07  8174   0.114E-02
   1 F= -.63274217E+02 E0= -.63266623E+02  d E =-.151867E-01
  in kB      47.98689    47.98689    50.20207     0.00000     0.00000     0.00000
  external pressure =       48.73 kB  Pullay stress =        0.00 kB
